# Optical properties: Ba5Mg4Br18, polymorph S5

The nominal charges in Ba5Mg4Br18 are Ba +2, Mg +2 and Br -1.

Optical properties of Ba5Mg4Br18 in polymorph S5
Structure: S5 (P1), 54 atoms
Method: independent electrons in r²SCAN+rVV10, shifted by 0.50 eV to HSE06's gap
Left out: excitons, local fields (not in the ±; a field response has them), transitions that need a phonon, spin–orbit coupling in the spectrum, bands over 22 eV up
Not converged: absorption just above the edge, and so its onset


VASP, diagonal of the static dielectric tensor before the shift (principal values and birefringence use the whole tensor)
     E(ev)        X           Y           Z
    0.000000    3.502265    3.524592    3.508831

VASP, HSE06's levels at the band edges (eV)
 k-point     1 :       0.0000    0.0000    0.0000
  band No.  band energies     occupation
    183       0.0240      2.00000
    184       0.1296      2.00000
    185       5.2537      0.00000
    186       5.8142      0.00000

Direct transitions in r²SCAN+rVV10, with oscillator strengths f along x, y, z
lowest: 4.623 eV at Γ, (Br p 98%) → (Br s 43%, Mg s 26% and Br p 11%), f = 0.1083, 0.0087, 0.0112

First and highest prominent peaks of the mean ε₂ below 15 eV
7.48 eV: 6.07, Br p → Ba d 53% and Br p → Br p 15%

Highest prominent peak of the loss function below 22 eV
15.7 eV: 0.97
at the end of that range it is higher, 2.18, so that peak isn't the main loss
the last 2 eV aren't reliable (no local fields, and the bands are running out)

Colour of daylight after 10 µm (CIELAB)
after the shift: L* 100, a* 0, b* 0
with no shift: L* 100, a* 0, b* 0

Values (± is the change between k-meshes, and at least the last digit; the spectrum's two meshes share their count along a₃)
Gap in r²SCAN+rVV10 (eV): 4.62
Gap in HSE06 (eV): 5.12 ± 0.03
Least direct gap after the shift (eV): 5.12 ± 0.03
Gap in HSE06 with r²SCAN's spin–orbit change (eV): 5.04 ± 0.03
Mean electronic permittivity after the shift: 3.38 ± 0.01
Most that the missing bands could add to it, by the sum rule: 0.02
Mean permittivity with no shift: 3.51
Mean index at 589 nm: 1.875 ± 0.002
Birefringence at 589 nm without local fields: 0.009 ± 0.001
Abbe number: 33 ± 1
Energy at which absorption first reaches 1 per µm (eV): 5.46 ± 0.10
Absorption 0.5 eV above the least direct gap (1/µm): 2.7 ± 1.1
Exciton's radius in the hydrogen model (Å): 4.3 (under the model's least radius, 8; binding: no value)

Wall time and hardware
Rough PBE steps, only to start the orbitals (for the spectrum), in VASP at 600 eV, 54 atoms of S5 (P1), 4 k-points, 240 bands: 71 s on 60 CPU cores (AMD EPYC)
r²SCAN+rVV10, self-consistent (for the spectrum), in VASP at 600 eV, 54 atoms of S5 (P1), 4 k-points, 240 bands: 106 s on 60 CPU cores (AMD EPYC)
r²SCAN+rVV10, dielectric function at the held density (for the spectrum), in VASP at 600 eV, 54 atoms of S5 (P1), 5 k-points, 660 bands: 227 s on 60 CPU cores (AMD EPYC)
r²SCAN+rVV10, dielectric function at the held density (for the spectrum), in VASP at 600 eV, 54 atoms of S5 (P1), 8 k-points, 660 bands: 349 s on 60 CPU cores (AMD EPYC)
r²SCAN+rVV10, dipoles at single k-points at the held density (for the spectrum), in VASP at 600 eV, 54 atoms of S5 (P1), 2 k-points, 300 bands: 157 s on 60 CPU cores (AMD EPYC)
Rough PBE steps, only to start the orbitals (for HSE06's gap), in VASP at 500 eV, 54 atoms of S5 (P1), 4 k-points, 234 bands: 183 s on 16 CPU cores (AMD EPYC)
r²SCAN, self-consistent (for HSE06's gap), in VASP at 500 eV, 54 atoms of S5 (P1), 4 k-points, 234 bands: 301 s on 16 CPU cores (AMD EPYC)
r²SCAN, continued with the band edges' points (for HSE06's gap), in VASP at 500 eV, 54 atoms of S5 (P1), 4 k-points, 234 bands: 371 s on 16 CPU cores (AMD EPYC)
HSE06, self-consistent from converged r²SCAN orbitals (for HSE06's gap), in VASP at 500 eV, 54 atoms of S5 (P1), 4 k-points, 240 bands: 3088 s on 16 CPU cores (AMD EPYC)
Rough PBE steps, only to start the orbitals (for the error bar of HSE06's gap), in VASP at 500 eV, 54 atoms of S5 (P1), 2 k-points, 234 bands: 125 s on 16 CPU cores (AMD EPYC)
r²SCAN, self-consistent (for the error bar of HSE06's gap), in VASP at 500 eV, 54 atoms of S5 (P1), 2 k-points, 234 bands: 218 s on 16 CPU cores (AMD EPYC)
r²SCAN, continued with the band edges' points (for the error bar of HSE06's gap), in VASP at 500 eV, 54 atoms of S5 (P1), 2 k-points, 234 bands: 239 s on 16 CPU cores (AMD EPYC)
HSE06, self-consistent from converged r²SCAN orbitals (for the error bar of HSE06's gap), in VASP at 500 eV, 54 atoms of S5 (P1), 2 k-points, 240 bands: 960 s on 16 CPU cores (AMD EPYC)
Rough PBE steps, only to start the orbitals (for the spin–orbit change), in VASP at 500 eV, 54 atoms of S5 (P1), 4 k-points, 234 bands: 265 s on 16 CPU cores (Intel(R) Xeon(R) Processor)
r²SCAN, self-consistent (for the spin–orbit change), in VASP at 500 eV, 54 atoms of S5 (P1), 4 k-points, 234 bands: 480 s on 16 CPU cores (Intel(R) Xeon(R) Processor)
r²SCAN, continued with the band edges' points (for the spin–orbit change), in VASP at 500 eV, 54 atoms of S5 (P1), 4 k-points, 234 bands: 422 s on 16 CPU cores (Intel(R) Xeon(R) Processor)
Rough PBE steps, only to start the orbitals of spinors (for the spin–orbit change), in VASP at 500 eV, 54 atoms of S5 (P1), 4 k-points, 468 bands: 1114 s on 16 CPU cores (Intel(R) Xeon(R) Processor)
r²SCAN with spin–orbit coupling, self-consistent (for the spin–orbit change), in VASP at 500 eV, 54 atoms of S5 (P1), 4 k-points, 468 bands: 2863 s on 16 CPU cores (Intel(R) Xeon(R) Processor)
r²SCAN with spin–orbit coupling, continued with the band edges' points (for the spin–orbit change), in VASP at 500 eV, 54 atoms of S5 (P1), 4 k-points, 468 bands: 1806 s on 16 CPU cores (Intel(R) Xeon(R) Processor)

Further known sources of error: the limited number of empty bands.
